# Phonons of PbBr2 in DFT: LiErAlPbBr9

Calculated with VASP (r²SCAN+rVV10) and phonopy.

## The displacements

| Run | Atom | Displacement (Å) | Energy above the undisplaced cell (meV) | Restoring force over displacement (eV/Å²) | Electronic steps |
| --- | --- | --- | --- | --- | --- |
| 1 | Br 1 | 0.0129 0.0153 0.0000 | 0.31 | 2.425 | 11 |
| 2 | Br 1 | −0.0128 0.0000 0.0153 | 1.50 | 3.710 | 11 |
| 3 | Br 17 | 0.0129 0.0153 0.0000 | 0.29 | 3.323 | 11 |
| 4 | Br 17 | −0.0128 0.0000 0.0153 | −0.50 | 3.338 | 11 |
| 5 | Pb 33 | 0.0129 0.0153 0.0000 | 0.43 | 2.621 | 11 |
| 6 | Pb 33 | −0.0128 0.0000 0.0153 | 0.33 | 3.003 | 11 |
| 7 | Br 1 | −0.0129 −0.0153 0.0000 | 0.67 | 2.484 | 11 |
| 8 | Br 1 | 0.0128 0.0000 −0.0153 | 0.03 | 3.910 | 11 |
| 9 | Br 17 | −0.0129 −0.0153 0.0000 | 1.05 | 3.363 | 11 |
| 10 | Br 17 | 0.0128 0.0000 −0.0153 | 1.83 | 3.302 | 11 |
| 11 | Pb 33 | −0.0129 −0.0153 0.0000 | 0.62 | 2.604 | 11 |
| 12 | Pb 33 | 0.0128 0.0000 −0.0153 | 0.84 | 2.834 | 11 |

## The run that the report quotes

```
DAV:   5    -0.135877865235E+04   -0.91046E-03   -0.35484E-03   816   0.243E-01    0.465E-02
DAV:   6    -0.135877870461E+04   -0.52262E-04   -0.25314E-04   872   0.675E-02    0.202E-02
DAV:   7    -0.135877870253E+04    0.20779E-05   -0.77154E-05   960   0.440E-02    0.633E-03
DAV:   8    -0.135877871449E+04   -0.11959E-04   -0.21787E-05   712   0.176E-02    0.420E-03
DAV:   9    -0.135877871867E+04   -0.41857E-05   -0.16185E-06   384   0.468E-03    0.207E-03
DAV:  10    -0.135877872181E+04   -0.31387E-05   -0.92597E-07   368   0.711E-03    0.664E-04
DAV:  11    -0.135877872297E+04   -0.11607E-05   -0.70014E-07   344   0.509E-03
   1 F= -.13587787E+04 E0= -.13587787E+04  d E =-.951298E-68
```

```
  FREE ENERGIE OF THE ION-ELECTRON SYSTEM (eV)
  ---------------------------------------------------
  free  energy   TOTEN  =     -1358.77872297 eV

  energy  without entropy=    -1358.77872297  energy(sigma->0) =    -1358.77872297
 POSITION                                       TOTAL-FORCE (eV/Angst)
 -----------------------------------------------------------------------------------
     -7.86322      8.28741      1.53534        -0.035040      0.000000      0.023929
      0.13495     13.02308      1.55068         0.013107      0.000678     -0.037101
      0.13495      8.28741      1.55068         0.014210      0.000000     -0.036988
      0.13495      3.55175      1.55068         0.013107     -0.000678     -0.037101
     -8.14596     15.39091      8.03230        -0.015277     -0.003945      0.034409
     -8.14596     10.65524      8.03230        -0.013269      0.000105      0.036834
     -8.14596      5.91958      8.03230        -0.013269     -0.000105      0.036834
     -0.13495     10.65524      8.03230        -0.015277      0.003945      0.034409
     -3.87055      8.28741      3.24081         0.013877      0.000000      0.037379
     -3.87055      3.55175      3.24081         0.014069      0.000123      0.036892
      4.14046      8.28741      3.24081         0.015497     -0.000000      0.035959
     -3.87055     13.02308      3.24081         0.014069     -0.000123      0.036892
     -4.14046      5.91958      6.34217        -0.013422     -0.000650     -0.037097
    -12.15146     10.65524      6.34217        -0.012341      0.000882     -0.038023
     -4.14046     15.39091      6.34217        -0.012341     -0.000882     -0.038023
     -4.14046     10.65524      6.34217        -0.013422      0.000650     -0.037097
     -1.13707      5.91958      4.03093         0.029144     -0.000383      0.100881
     -9.14807     10.65524      4.03093         0.033510     -0.007384      0.093273
     -1.13707     15.39091      4.03093         0.033510      0.007384      0.093273
     -1.13707     10.65524      4.03093         0.029144      0.000383      0.100881
     -6.87394      8.28741      5.55206        -0.029762     -0.000000     -0.102611
     -6.87394      3.55175      5.55206        -0.029595      0.000295     -0.101062
      1.13707      8.28741      5.55206        -0.031324     -0.000000     -0.107765
     -6.87394     13.02308      5.55206        -0.029595     -0.000295     -0.101062
     -5.14257      5.91958      0.76056         0.035267     -0.006053     -0.101807
      2.86844     10.65524      0.76056         0.030644     -0.000266     -0.100695
      2.86844      5.91958      0.76056         0.030644      0.000266     -0.100695
     -5.14257     10.65524      0.76056         0.035267      0.006053     -0.101807
     -2.86844      8.28741      8.82242        -0.029104     -0.000000      0.102154
    -10.87944     13.02308      8.82242        -0.028117      0.004043      0.102583
    -10.87944      8.28741      8.82242        -0.023037      0.000000      0.102385
     -2.86844     13.02308      8.82242        -0.028117     -0.004043      0.102583
     -6.13375      8.28741      8.72787         0.006392      0.000000      0.023586
     -6.13375      3.55175      8.72787         0.007185     -0.002052      0.022793
    -14.14475      8.28741      8.72787         0.028808      0.000000     -0.006310
     -6.13375     13.02308      8.72787         0.007185      0.002052      0.022793
     -1.87726      5.91958      0.85512        -0.009115      0.002165     -0.023078
      6.13375     10.65524      0.85512        -0.006288      0.003634     -0.027937
     -1.87726     15.39091      0.85512        -0.006288     -0.003634     -0.027937
     -1.87726     10.65524      0.85512        -0.009115     -0.002165     -0.023078
     -2.12824      8.28741      5.64661         0.009615      0.000000     -0.023541
     -2.12824      3.55175      5.64661         0.006406      0.001778     -0.021699
    -10.13925      8.28741      5.64661         0.005531     -0.000000     -0.019083
     -2.12824     13.02308      5.64661         0.006406     -0.001778     -0.021699
     -5.88276      5.91958      3.93637        -0.005960     -0.001244      0.021940
      2.12824     10.65524      3.93637        -0.008781     -0.001173      0.024348
     -5.88276     15.39091      3.93637        -0.008781      0.001173      0.024348
     -5.88276     10.65524      3.93637        -0.005960      0.001244      0.021940
 -----------------------------------------------------------------------------------
    total drift:                                0.000107      0.000017      0.000082
```

## Frequencies at the wave vectors that the supercell holds, in THz

(0.250, 0.500, 0.500): 0.73 0.73 0.92 0.92 1.13 1.13 1.16 1.16 1.58 1.58 1.70 1.70 2.01 2.01 2.24 2.24 2.42 2.42 2.44 2.44 2.71 2.71 2.89 2.89 3.22 3.22 3.37 3.37 3.52 3.52 3.91 3.91 4.02 4.02 4.24 4.24

(0.500, 0.000, 0.000): 0.99 0.99 1.01 1.01 1.14 1.14 1.42 1.42 1.73 1.73 1.77 1.77 2.05 2.05 2.08 2.08 2.49 2.49 2.57 2.57 2.71 2.71 2.92 2.92 3.01 3.01 3.11 3.11 3.37 3.37 3.71 3.71 4.01 4.01 4.20 4.20
